# Local structure and the atoms' vibrations: Pd2SCl6, polymorph S4

The nominal charges in Pd2SCl6 are Pd +4, S -2 and Cl -1.

Local structure and the atoms' vibrations of polymorph S4: near contacts, from the learned potential's harmonic phonons
| Pair | Contacts in the primitive cell | Mean length (Å) | Static variance (Å²) | Thermal σ² at 20 K (Å²) | At 300 K | Range of lengths (Å) | Range of σ² at 300 K |
| --- | --- | --- | --- | --- | --- | --- | --- |
| S–Cl | 4 | 2.007 | 0.0000 | 0.0020 | 0.0024 | 2.006 to 2.009 | 0.0024 to 0.0024 |
| Pd–S | 2 | 2.208 | 0.0000 | 0.0020 | 0.0030 | 2.208 to 2.208 | 0.0030 to 0.0030 |
| Pd–Cl | 14 | 2.307 | 0.0005 | 0.0020 | 0.0032 | 2.266 to 2.341 | 0.0026 to 0.0036 |

The atoms' vibrations in S4, where β is the reduced partition function ratio for a nominal isotope one unit heavier than the element's mean mass
| Element | Kinetic energy at 300 K (meV) | Mean force constant (N/m) | 1000 ln β per mass unit at 300 K | At 600 K |
| --- | --- | --- | --- | --- |
| S | 48.58 | 269 | 11.47 | 3.03 |
| Cl | 42.57 | 111 | 4.02 | 1.04 |
| Pd | 41.66 | 252 | 1.04 | 0.27 |

Limits and warnings
The motion is harmonic, so the peaks are symmetric. These values have no error bar of their own.
In S4 43% of the rms force at 600 K isn't harmonic, so its values at that temperature and above are rough.
No separate long-range electric term is added to the phonons, so the splitting of longitudinal from transverse optical modes is missing at Γ and rough near it.

Wall time and hardware
The phonons, the pair distributions and the neutron spectra together, in the learned potential, for S4 (18 atoms in the cell): 15 s on one H100 and 20 CPU cores, both shared with up to five other calculations.
